# Phonons of MgSbPO5 in DFT: Mg2SbP3O12

Calculated with VASP (r²SCAN+rVV10) and phonopy.

## The displacements

| Run | Atom | Displacement (Å) | Energy above the undisplaced cell (meV) | Restoring force over displacement (eV/Å²) | Electronic steps |
| --- | --- | --- | --- | --- | --- |
| 1 | O 1 | 0.0159 −0.0049 0.0110 | 4.87 | 17.602 | 12 |
| 2 | O 1 | 0.0150 −0.0074 −0.0109 | 3.92 | 14.611 | 12 |
| 3 | O 1 | 0.0022 0.0167 −0.0107 | 3.45 | 12.219 | 10 |
| 4 | O 6 | 0.0159 −0.0049 0.0110 | 3.65 | 10.415 | 12 |
| 5 | O 6 | 0.0150 −0.0074 −0.0109 | 6.31 | 24.213 | 10 |
| 6 | O 6 | 0.0022 0.0167 −0.0107 | 3.71 | 12.195 | 13 |
| 7 | O 11 | 0.0159 −0.0049 0.0110 | 8.88 | 38.505 | 10 |
| 8 | O 11 | 0.0150 −0.0074 −0.0109 | 3.26 | 9.055 | 11 |
| 9 | O 11 | 0.0022 0.0167 −0.0107 | 4.80 | 18.369 | 11 |
| 10 | O 16 | 0.0159 −0.0049 0.0110 | 2.95 | 7.658 | 12 |
| 11 | O 16 | 0.0150 −0.0074 −0.0109 | 4.25 | 12.787 | 11 |
| 12 | O 16 | 0.0022 0.0167 −0.0107 | 8.92 | 37.532 | 11 |
| 13 | O 31 | 0.0159 −0.0049 0.0110 | 7.03 | 27.880 | 40 |
| 14 | O 31 | 0.0150 −0.0074 −0.0109 | 10.66 | 47.150 | 12 |
| 15 | O 31 | 0.0022 0.0167 −0.0107 | 2.84 | 8.469 | 10 |
| 16 | Mg 51 | 0.0159 −0.0049 0.0110 | 3.49 | 10.686 | 10 |
| 17 | Mg 51 | 0.0150 −0.0074 −0.0109 | 3.81 | 12.772 | 11 |
| 18 | Mg 51 | 0.0022 0.0167 −0.0107 | 2.98 | 8.747 | 11 |
| 19 | P 61 | 0.0159 −0.0049 0.0110 | 14.05 | 64.958 | 10 |
| 20 | P 61 | 0.0150 −0.0074 −0.0109 | 14.13 | 64.240 | 10 |
| 21 | P 61 | 0.0022 0.0167 −0.0107 | 13.31 | 60.720 | 11 |
| 22 | Sb 71 | 0.0159 −0.0049 0.0110 | 4.51 | 15.860 | 11 |
| 23 | Sb 71 | 0.0150 −0.0074 −0.0109 | 4.54 | 16.808 | 12 |
| 24 | Sb 71 | 0.0022 0.0167 −0.0107 | 5.25 | 17.802 | 11 |
| 25 | O 1 | −0.0159 0.0049 −0.0110 | 4.80 | 17.622 | 10 |
| 26 | O 1 | −0.0150 0.0074 0.0109 | 4.49 | 14.372 | 11 |
| 27 | O 1 | −0.0022 −0.0167 0.0107 | 4.14 | 12.663 | 10 |
| 28 | O 6 | −0.0159 0.0049 −0.0110 | 3.10 | 10.215 | 11 |
| 29 | O 6 | −0.0150 0.0074 0.0109 | 5.75 | 22.986 | 11 |
| 30 | O 6 | −0.0022 −0.0167 0.0107 | 3.71 | 11.870 | 11 |
| 31 | O 11 | −0.0159 0.0049 −0.0110 | 8.47 | 35.264 | 12 |
| 32 | O 11 | −0.0150 0.0074 0.0109 | 2.94 | 8.898 | 12 |
| 33 | O 11 | −0.0022 −0.0167 0.0107 | 5.25 | 18.799 | 13 |
| 34 | O 16 | −0.0159 0.0049 −0.0110 | 2.74 | 7.774 | 11 |
| 35 | O 16 | −0.0150 0.0074 0.0109 | 3.43 | 12.589 | 13 |
| 36 | O 16 | −0.0022 −0.0167 0.0107 | 9.43 | 41.137 | 11 |
| 37 | O 31 | −0.0159 0.0049 −0.0110 | 6.38 | 26.162 | 40 |
| 38 | O 31 | −0.0150 0.0074 0.0109 | 10.12 | 43.801 | 12 |
| 39 | O 31 | −0.0022 −0.0167 0.0107 | 3.18 | 8.558 | 11 |
| 40 | Mg 51 | −0.0159 0.0049 −0.0110 | 3.44 | 10.904 | 12 |
| 41 | Mg 51 | −0.0150 0.0074 0.0109 | 3.95 | 12.992 | 11 |
| 42 | Mg 51 | −0.0022 −0.0167 0.0107 | 3.13 | 8.758 | 12 |
| 43 | P 61 | −0.0159 0.0049 −0.0110 | 14.16 | 63.058 | 12 |
| 44 | P 61 | −0.0150 0.0074 0.0109 | 14.76 | 67.200 | 12 |
| 45 | P 61 | −0.0022 −0.0167 0.0107 | 12.85 | 57.029 | 14 |
| 46 | Sb 71 | −0.0159 0.0049 −0.0110 | 4.33 | 15.300 | 13 |
| 47 | Sb 71 | −0.0150 0.0074 0.0109 | 4.68 | 16.146 | 10 |
| 48 | Sb 71 | −0.0022 −0.0167 0.0107 | 4.69 | 18.624 | 12 |

## The run that the report quotes

```
DAV:   6    -0.863439917112E+03    0.41317E-03   -0.30797E-03  1296   0.479E-01    0.218E-01
DAV:   7    -0.863439969968E+03   -0.52856E-04   -0.18331E-03  1280   0.199E-01    0.912E-02
DAV:   8    -0.863439916925E+03    0.53043E-04   -0.48254E-04  1264   0.188E-01    0.104E-01
DAV:   9    -0.863439886370E+03    0.30555E-04   -0.28049E-04  1144   0.643E-02    0.334E-02
DAV:  10    -0.863439875532E+03    0.10838E-04   -0.23689E-05   952   0.564E-02    0.217E-02
DAV:  11    -0.863439878497E+03   -0.29649E-05   -0.50215E-05  1128   0.343E-02    0.988E-03
DAV:  12    -0.863439879029E+03   -0.53240E-06   -0.11547E-06   536   0.182E-02
   1 F= -.86343988E+03 E0= -.86343988E+03  d E =-.102792E-17
```

```
  FREE ENERGIE OF THE ION-ELECTRON SYSTEM (eV)
  ---------------------------------------------------
  free  energy   TOTEN  =      -863.43987903 eV

  energy  without entropy=     -863.43987903  energy(sigma->0) =     -863.43987903
 POSITION                                       TOTAL-FORCE (eV/Angst)
 -----------------------------------------------------------------------------------
      9.42784      3.96619     -8.88527         0.017898      0.000506     -0.020588
      5.47720     -1.15213      2.62374         0.002529      0.006430     -0.034873
     10.62468     -1.14855      2.62978         0.011857      0.005661     -0.015948
      7.45252      1.40703     -3.13077         0.012782      0.013709     -0.019144
     12.60000      1.41061     -3.12473         0.007431     -0.007506     -0.018789
     11.62834     -0.89194     -4.12822        -0.014818     -0.008004     -0.010280
      8.86017      2.98258      1.63022        -0.013330     -0.000315     -0.002903
      5.68801      5.53816     -4.13032        -0.016122      0.021943     -0.011960
      9.65301     -3.45110      1.62629        -0.013074      0.005696      0.002839
      6.48086     -0.89552     -4.13426        -0.015302      0.002272     -0.011296
     10.18900      4.64207     -6.38126         0.010445      0.012556      0.010278
     14.15400     -4.34720     -0.62464        -0.000410      0.015790     -0.003138
      3.06620      2.07933     -0.63279         0.004867      0.011609      0.007020
      8.21368      2.08291     -0.62675         0.003939      0.018052      0.008840
      5.04152      4.63849     -6.38730        -0.000610      0.022303      0.016829
      7.10663     -0.50341     -1.29838        -0.166173     -0.051480      0.135335
     12.25411     -0.49983     -1.29234        -0.011293      0.008888      0.014865
      9.08195      2.05575     -7.05289        -0.010864      0.007137      0.011068
      6.31379      5.93028     -1.29445        -0.013329      0.011225      0.010716
      1.95915     -0.50698     -1.30442        -0.006977      0.009797      0.016198
      9.20408      0.48699     -5.10964        -0.001475     -0.014212     -0.009985
     14.35156      0.49057     -5.10360        -0.003100     -0.015746     -0.010325
      3.26376      6.91709     -5.11175         0.010395     -0.011936     -0.009641
      7.22876     -2.07217      0.64487        -0.101987      0.014455      0.048786
     12.37624     -2.06859      0.65090         0.000132     -0.017588      0.001094
      9.96524      1.16286     -2.60563        -0.010720     -0.001907      0.017913
      6.79308      3.71844     -8.36617        -0.023057     -0.022254      0.007472
     11.94056      3.72202     -8.36014        -0.006138     -0.011746      0.013081
      7.98992     -1.39629      3.14888        -0.013056     -0.008833      0.017139
      4.81776      1.15929     -2.61167        -0.013363     -0.008796      0.021502
     10.13123     -1.46378     -0.39442         0.000960      0.004625     -0.006253
      6.95907      1.09180     -6.15497        -0.004983      0.005295     -0.009964
     12.10655      1.09538     -6.14893        -0.004712      0.004885     -0.010008
      9.33839      4.96990     -0.39049        -0.000246      0.006017     -0.008926
      4.98375     -1.46736     -0.40046        -0.714716      0.170731      0.182591
      7.76474      6.02100     -7.36268        -0.143852      0.267308      0.235241
     11.72974     -2.96827     -1.60607         0.019390     -0.001843      0.003554
      8.55759     -0.41269     -7.36662         0.012812     -0.003459      0.000034
      5.78942      3.46184     -1.60817         0.013519     -0.001759      0.001889
     10.93690      3.46542     -1.60213         0.016236      0.004497      0.007401
      8.07937     -2.40001     -5.34590         0.007364     -0.006385      0.004071
      5.31121      1.47451      0.41254         0.009124     -0.020794      0.003918
     10.45869      1.47809      0.41858         0.005720     -0.005479      0.009421
      7.28653      4.03367     -5.34197        -0.006109     -0.006879      0.021589
     12.43401      4.03725     -5.33593         0.006655     -0.003772      0.010414
     11.10397     -3.36038     -4.44195         0.025945     -0.016918     -0.025208
      8.33580      0.51414      1.31650         0.010881     -0.011562     -0.009728
      5.16365      3.06972     -4.44405         0.010127     -0.006114     -0.009972
     10.31113      3.07330     -4.43801         0.012759     -0.008625     -0.011498
     15.45860      3.07688     -4.43197         0.009330     -0.009461     -0.018436
      8.33848      3.97966     -7.02004        -0.007441      0.034415     -0.005997
     12.30348     -5.00960     -1.26342        -0.001493      0.002241      0.000708
      1.21568      1.41692     -1.27157        -0.001871      0.003487     -0.002540
      6.36315      1.42050     -1.26553         0.019328      0.004167     -0.015185
     11.51063      1.42408     -1.25949         0.000274     -0.000817     -0.008005
     11.05460      1.14940     -4.47087        -0.001239      0.000286      0.006953
     16.20208      1.15297     -4.46483        -0.003364      0.002569      0.009608
      5.11428      7.57950     -4.47297        -0.050220      0.001953      0.056506
      9.07928     -1.40976      1.28364         0.000514      0.001078     -0.005182
      5.90712      1.14582     -4.47690         0.002807     -0.004238      0.004217
      6.43386     -1.74148     -0.64669         1.124968     -0.414368     -0.643819
     11.59638     -1.74526     -0.65158         0.002336      0.002764     -0.000604
      8.42422      0.81032     -6.41213         0.011207      0.003912      0.006744
      5.65606      4.68484     -0.65368         0.010977      0.002015      0.007623
     10.80354      4.68842     -0.64764        -0.003372     -0.005989     -0.002628
     11.76170     -2.11495     -5.08271        -0.026202      0.015809      0.006438
      8.99353      1.75957      0.67574        -0.011538      0.001265     -0.007801
      5.82138      4.31515     -5.08481         0.000634     -0.027611     -0.015647
     10.96885      4.31873     -5.07877        -0.014047     -0.005539     -0.015741
      6.61422     -2.11853     -5.08875        -0.011459     -0.001533      0.014677
      9.73669     -3.55181     -2.61262        -0.031434     -0.012806      0.008911
     14.88417     -3.54823     -2.60658         0.002281     -0.013123      0.005564
      3.79637      2.87829     -2.61472        -0.009331     -0.017440     -0.007396
      8.94385      2.88187     -2.60868        -0.010200     -0.027302     -0.007447
      5.77169      5.43745     -8.36923         0.067655     -0.008368      0.001020
      8.47391     -0.31197     -3.12771        -0.013108     -0.000043      0.028405
     13.62139     -0.30839     -3.12167         0.013100      0.033867      0.010744
      2.53358      6.11813     -3.12982        -0.000003      0.023787      0.013270
      7.68106      6.12171     -3.12378         0.026598      0.010394      0.022316
     11.64606     -2.86755      2.63284         0.000359      0.027155     -0.017945
 -----------------------------------------------------------------------------------
    total drift:                                0.000719     -0.000275      0.000157
```

## Frequencies at the wave vectors that the supercell holds, in THz

(−0.400, −0.200, −0.200): 2.35 2.65 2.93 3.58 3.65 3.97 4.69 5.13 5.35 5.41 5.94 6.07 6.42 6.59 7.02 7.55 7.69 8.03 8.95 9.71 9.91 10.23 10.89 11.29 12.23 12.42 12.72 12.83 13.46 14.30 15.09 15.52 16.77 16.90 17.17 17.60 17.82 18.06 18.35 19.09 28.26 28.45 28.98 29.22 29.59 30.97 33.68 34.24

(0.200, −0.400, −0.400): 2.60 2.81 3.29 3.33 3.69 4.22 4.44 4.69 5.13 5.60 6.09 6.27 6.66 7.08 7.55 7.78 8.02 8.22 8.79 9.16 9.81 10.24 10.78 11.28 11.74 12.44 12.60 13.23 13.54 13.94 14.72 15.19 16.49 17.13 17.26 17.65 17.79 18.28 18.86 19.15 28.32 28.50 28.92 29.29 30.29 31.58 33.34 33.78

Further known sources of error: the electrons' incomplete convergence.
